# Excerpts of the magnetic runs: MnV3Pd2F21 (part 1 of 6)

The nominal charges in MnV3Pd2F21 are Mn +2, V +5, Pd +2 and F -1.

Starting structure, polymorph F1 (state F1-2), as r²SCAN+rVV10 relaxed it
atoms  volume (Å³ an atom)
54     14.109

Our DFT code, linear response in r²SCAN+U, polymorph F1, in a first state, with U in = Mn 4.0 eV, Pd 4.0 eV, V 4.0 eV, cell repeated 1×1×1
Crystal: 54 atoms, lattice volume = 761.872 Å³
V (atom 42 and its equivalents): n₀ = 2.7830, χ₀ = -0.4704 eV⁻¹, χ = -0.1240 eV⁻¹, U = 5.939 eV
V (atom 44 and its equivalents): n₀ = 2.7968, χ₀ = -0.4672 eV⁻¹, χ = -0.1239 eV⁻¹, U = 5.929 eV
V (atom 46 and its equivalents): n₀ = 2.8323, χ₀ = -0.3097 eV⁻¹, χ = -0.1175 eV⁻¹, U = 5.279 eV
V (atom 47 and its equivalents): n₀ = 2.8305, χ₀ = -0.3121 eV⁻¹, χ = -0.1194 eV⁻¹, U = 5.172 eV
Mn (atom 48 and its equivalents): n₀ = 4.7989, χ₀ = -0.1413 eV⁻¹, χ = -0.0834 eV⁻¹, U = 4.910 eV
Mn (atom 49 and its equivalents): n₀ = 4.7981, χ₀ = -0.1444 eV⁻¹, χ = -0.0840 eV⁻¹, U = 4.978 eV
Pd (atom 50 and its equivalents): n₀ = 8.5144, χ₀ = -0.1238 eV⁻¹, χ = -0.0882 eV⁻¹, U = 3.243 eV
Pd (atom 51 and its equivalents): n₀ = 8.2407, χ₀ = -0.0825 eV⁻¹, χ = -0.0743 eV⁻¹, U = 1.324 eV
(the other sites' lines are left out, though they count in each element's mean)

Our DFT code, linear response in r²SCAN+U, polymorph F1, in the lowest state of the search below, with U in = Mn 4.94 eV, Pd 2.74 eV, V 5.7 eV, cell repeated 1×1×1
Crystal: 54 atoms, lattice volume = 761.872 Å³
V (atom 42 and its equivalents): n₀ = 2.7281, χ₀ = -0.4601 eV⁻¹, χ = -0.1234 eV⁻¹, U = 5.927 eV
V (atom 44 and its equivalents): n₀ = 2.7427, χ₀ = -0.4588 eV⁻¹, χ = -0.1233 eV⁻¹, U = 5.927 eV
V (atom 46 and its equivalents): n₀ = 2.7726, χ₀ = -0.2953 eV⁻¹, χ = -0.1155 eV⁻¹, U = 5.271 eV
V (atom 47 and its equivalents): n₀ = 2.7713, χ₀ = -0.2987 eV⁻¹, χ = -0.1174 eV⁻¹, U = 5.170 eV
Mn (atom 48 and its equivalents): n₀ = 4.7804, χ₀ = -0.1362 eV⁻¹, χ = -0.0814 eV⁻¹, U = 4.943 eV
Mn (atom 49 and its equivalents): n₀ = 4.7807, χ₀ = -0.1387 eV⁻¹, χ = -0.0819 eV⁻¹, U = 4.998 eV
Pd (atom 50 and its equivalents): n₀ = 8.5186, χ₀ = -0.1390 eV⁻¹, χ = -0.0948 eV⁻¹, U = 3.328 eV
Pd (atom 51 and its equivalents): n₀ = 8.2568, χ₀ = -0.0935 eV⁻¹, χ = -0.0814 eV⁻¹, U = 1.563 eV
(the other sites' lines are left out, though they count in each element's mean)

U by element, polymorph F1. The U used comes from the state before the last search, as the mean over that element's sites, and the last column is how far it moves when recalculated in that search's lowest state
element  U used (eV)  from             change (eV)
Mn       4.94         linear response  0.03
Pd       2.74         linear response  0.11
V        5.7          linear response  -0.01

Occupation-matrix control in r²SCAN+U, polymorph F1, V with 0 electrons on four of the cell's six V ions, over which the whole cell's energy is shared, while the others start as they last ended: 1 of 1 starts converged (the shell has 1 high-spin filling), and the lowest 1 are listed
start           above lowest (eV an ion)  gap (eV)  moments (μB)
↑ none, ↓ none  0.0000                    1.25      V |m| 0.01 to 0.80 Mn +3.31,+3.32 Pd |m| 0.00 to 1.45

Occupation-matrix control in r²SCAN+U, polymorph F1, V with 1 electrons on two of the cell's six V ions, over which the whole cell's energy is shared, while the others start as they last ended: 5 of 5 starts converged (the shell has 5 high-spin fillings), and the lowest 5 are listed
start            above lowest (eV an ion)  gap (eV)  moments (μB)
↑ xy, ↓ none     0.0000                    1.24      V |m| 0.01 to 0.80 Mn +3.31,+3.32 Pd |m| 0.00 to 1.45
↑ z2, ↓ none     0.0000                    1.24      V |m| 0.01 to 0.80 Mn +3.31,+3.32 Pd |m| 0.00 to 1.45
↑ yz, ↓ none     0.7878                    1.15      V |m| 0.01 to 0.77 Mn +3.31,+3.32 Pd |m| 0.00 to 1.45
↑ xz, ↓ none     0.8073                    1.19      V |m| 0.01 to 0.78 Mn +3.31,+3.32 Pd |m| 0.00 to 1.45
↑ x2-y2, ↓ none  1.8917                    0.74      V |m| 0.01 to 0.77 Mn +3.34,+3.34 Pd |m| 0.00 to 1.45

Occupation-matrix control in r²SCAN+U, polymorph F1, Mn with 4 electrons: 9 of 9 starts converged (the shell has 5 high-spin fillings), and the lowest 9 are listed
start                     above lowest (eV an ion)  gap (eV)  moments (μB)
↑ xz yz x2-y2 xy, ↓ none  0.0000                    1.24      V |m| 0.01 to 0.80 Mn +3.31,+3.32 Pd |m| 0.00 to 1.45
↑ z2 xz yz xy, ↓ none     0.0000                    1.25      V |m| 0.01 to 0.80 Mn +3.31,+3.32 Pd |m| 0.00 to 1.45
↑ z2 xz yz x2-y2, ↓ none  0.0000                    1.24      V |m| 0.01 to 0.80 Mn +3.31,+3.32 Pd |m| 0.00 to 1.45
↑ z2 yz x2-y2 xy, ↓ none  0.0000                    1.24      V |m| 0.01 to 0.80 Mn +3.31,+3.32 Pd |m| 0.00 to 1.45
↑ z2 xz x2-y2 xy, ↓ none  0.0001                    1.24      V |m| 0.01 to 0.80 Mn +3.31,+3.32 Pd |m| 0.00 to 1.45
↑ xz yz xy, ↓ xz          1.2624                    1.30      V |m| 0.00 to 0.80 Mn +1.63,+1.64 Pd |m| 0.00 to 1.47
↑ xz yz xy, ↓ xy          1.6361                    1.29      V |m| 0.00 to 0.79 Mn +1.65,+1.65 Pd |m| 0.00 to 1.47
↑ xz xy, ↓ xz xy          1.7293                    1.30      V |m| 0.00 to 0.80 Mn +0.02,+0.02 Pd |m| 0.00 to 1.45
↑ xz yz, ↓ xz yz          1.7337                    1.30      V |m| 0.00 to 0.80 Mn +0.02,+0.02 Pd |m| 0.00 to 1.45

Occupation-matrix control in r²SCAN+U, polymorph F1, Pd with 8 electrons: 12 of 12 starts converged (the shell has 10 high-spin fillings), and the lowest 10 are listed
start                               above lowest (eV an ion)  gap (eV)  moments (μB)
↑ z2 xz yz x2-y2 xy, ↓ z2 x2-y2 xy  0.0000                    1.24      V |m| 0.01 to 0.80 Mn +3.31,+3.32 Pd |m| 0.00 to 1.45
↑ z2 xz yz x2-y2 xy, ↓ z2 yz x2-y2  0.0000                    1.25      V |m| 0.01 to 0.80 Mn +3.31,+3.32 Pd |m| 0.00 to 1.45
↑ z2 xz yz x2-y2 xy, ↓ z2 xz x2-y2  0.0000                    1.24      V |m| 0.01 to 0.80 Mn +3.31,+3.32 Pd |m| 0.00 to 1.45
↑ z2 xz yz xy, ↓ z2 xz yz xy        0.1433                    1.20      V |m| 0.00 to 0.80 Mn +3.30,+3.33 Pd |m| 0.00 to 0.02
↑ xz yz x2-y2 xy, ↓ xz yz x2-y2 xy  0.2320                    0.33      V |m| 0.01 to 0.80 Mn +3.31,+3.32 Pd |m| 0.00 to 1.45
↑ z2 xz yz x2-y2 xy, ↓ z2 yz xy     0.2358                    0.21      V |m| 0.01 to 0.81 Mn +3.31,+3.32 Pd |m| 0.00 to 1.45
↑ z2 xz yz x2-y2 xy, ↓ yz x2-y2 xy  0.2373                    0.33      V |m| 0.01 to 0.80 Mn +3.31,+3.32 Pd |m| 0.00 to 1.45
↑ z2 xz yz x2-y2 xy, ↓ xz x2-y2 xy  0.4334                    0.00      V |m| 0.01 to 0.80 Mn +3.31,+3.32 Pd |m| 0.02 to 1.45
↑ z2 xz yz x2-y2 xy, ↓ z2 xz xy     0.4346                    0.00      V |m| 0.01 to 0.80 Mn +3.31,+3.32 Pd |m| 0.02 to 1.45
↑ z2 xz yz x2-y2 xy, ↓ z2 xz yz     0.4710                    0.07      V |m| 0.02 to 0.82 Mn +3.31,+3.32 Pd |m| 0.04 to 1.45

U-ramping in r²SCAN+U, polymorph F1
share of U  E (eV)        gap (eV)
0           -87280.87167  0.305
0.1         -87276.9206   0.414
0.2         -87273.00796  0.486
0.4         -87265.28607  0.646
0.6         -87257.69191  0.834
0.8         -87250.22018  1.039
1           -87242.86968  1.244

The routes to the ground state at that U, polymorph F1. Each is named for its start, which the run is free to leave. The fillings tried have the nominal charge's count of electrons, or one within an electron of it. Where none of them beat the state that the search began with, an element's lowest filling is that state's
route                          E (eV)        gap (eV)  moments (μB)
lowest of all                  -87242.86971  1.243     V +0.02,+0.02,+0.01,+0.01,+0.80,+0.79 Mn +3.31,+3.32 Pd +0.00,+1.45,+0.00,+0.00
each element's lowest filling  -87242.86969  1.241     V +0.02,+0.02,+0.01,+0.01,+0.80,+0.79 Mn +3.31,+3.32 Pd +0.00,+1.45,+0.00,+0.00
Our code's search              -87242.8697   1.244     V +0.02,+0.02,+0.01,+0.01,+0.80,+0.79 Mn +3.31,+3.32 Pd +0.00,+1.45,+0.00,+0.00
U-ramping                      -87242.86968  1.244     V +0.02,+0.02,+0.01,+0.01,+0.80,+0.79 Mn +3.31,+3.32 Pd +0.00,+1.45,+0.00,+0.00

Unlike fillings after relaxation of the cell and atoms in r²SCAN+U+D4, polymorph F1. The spin orders are calculated on filling 1
state      atoms  volume (Å³ an atom)  space group  E (eV)        gap (eV)  moments (μB)
filling 1  54     14.693               P-1          -87245.45555  1.155     V +0.02,+0.02,+0.01,+0.01,+0.81,+0.80 Mn +3.34,+3.35 Pd +0.00,+1.46,+0.00,+0.00
filling 2  54     14.681               P-1          -87244.87201  0.897     V +0.01,+0.01,+0.01,+0.01,+0.81,+0.80 Mn +3.36,+3.33 Pd +0.00,-0.01,+0.00,+0.00
filling 3  54     14.632               P-1          -87244.9167   0.839     V +0.02,+0.02,+0.01,+0.01,+0.81,+0.81 Mn +3.34,+3.36 Pd +0.02,+1.46,+0.00,+1.40

The same in HSE06+D4, polymorph F1
state      E (eV)        gap (eV)  moments (μB)
filling 1  -87123.39261  1.524     V +0.01,+0.01,+0.00,+0.00,+0.77,+0.76 Mn +3.27,+3.28 Pd +0.00,+1.46,+0.00,+0.00
filling 3  -87122.53041  1.177     V +0.01,+0.01,+0.00,+0.00,+0.77,+0.77 Mn +3.27,+3.28 Pd +0.02,+1.47,+0.00,+1.40
filling 2  -87122.93443  1.483     V +0.01,+0.01,+0.00,+0.00,+0.77,+0.76 Mn +3.28,+3.26 Pd +0.00,-0.00,+0.00,+0.00

The primitive cell to which the supercells and wavevectors below refer, and its spins, polymorph F1
a =   7.2257   0.0045  -0.0117  (Å; length 7.226)
b =  -0.8102   7.2406  -0.0070  (Å; length 7.286)
c =  -0.7178  -0.1232  15.1651  (Å; length 15.183)
element  fractional position   moment (μB)
V        0.5005 0.5002 0.9999  +0.81
V        0.5003 0.5002 0.5000  +0.80
Mn       0.5004 0.0002 0.9998  +3.34
Mn       0.0006 0.5003 0.9999  +3.35
Pd       0.0004 0.0004 0.9999  +1.46

Collinear spin orders in r²SCAN+U, polymorph F1: the lowest 14 of 37, each against parallel spins in its own supercell (rows of the matrix on the primitive cell)
supercell    spins       above parallel (meV a primitive cell)  gap (eV)
100/010/002  uuuuuuduuu  0.009                                  1.17
100/010/001  uduuu       0.016                                  1.17
100/011/002  uuuuuuduuu  0.177                                  1.15
101/010/002  uuuuuuduuu  0.327                                  1.17
101/011/002  uuuuuuduuu  0.491                                  1.15
100/010/001  udddd       4.184                                  1.20
100/010/001  uuddd       4.189                                  1.20
101/010/002  uuuuduuddu  4.944                                  1.23
100/020/001  ududdduduu  9.193                                  1.18
100/020/001  uduudduddu  9.786                                  1.16
101/010/002  uuududdduu  9.865                                  1.12
101/011/002  uuuduuuduu  11.954                                 1.16
100/020/001  uuududdduu  11.984                                 1.11
100/020/001  uuududdudd  11.994                                 1.12

The order that is called the lowest from here on, polymorph F1
uuuuu in 100/010/001


Our DFT code, HSE06, polymorph F1, the lowest order, run in supercell 100/010/001
Crystal: 54 atoms, lattice volume = 793.403 Å³
Magnetization: 12.0000 μB (243.0000 up, 231.0000 down)
Absolute magnetization: 12.6772 μB (∫|ρ↑−ρ↓|, with the PAW one-centre terms)
E sigma→0 (E₀):  -87118.638784 eV

Our DFT code, HSE06, polymorph F1, a rival (uduuu in 100/010/001), run in supercell 100/010/001
Crystal: 54 atoms, lattice volume = 793.403 Å³
Magnetization: 10.0000 μB (242.0000 up, 232.0000 down)
Absolute magnetization: 12.6762 μB (∫|ρ↑−ρ↓|, with the PAW one-centre terms)
E sigma→0 (E₀):  -87118.638783 eV

That rival above the lowest order, polymorph F1. It is the closest among the orders that fit one supercell with the lowest, kept their moments before the hybrid and differ from it in the fitted pairs' alignments. The hybrid's difference is rounded to a hundredth of a meV
functional  meV a primitive cell
r²SCAN+U    0.016
HSE06       0.000
other orders that lie below that rival in r²SCAN+U and weren't run in HSE06: 1, the nearest within 0.009 meV of the lowest



The lowest order after its own relaxation in r²SCAN+U+D4, polymorph F1
state         atoms  volume (Å³ an atom)  space group  E (eV)        gap (eV)  moments (μB)
lowest order  54     14.693               P-1          -87245.45555  1.155     V +0.02,+0.02,+0.01,+0.01,+0.81,+0.80 Mn +3.34,+3.35 Pd +0.00,+1.46,+0.00,+0.00


Our DFT code, the lowest of the runs with spin–orbit coupling, polymorph F1. Fully relativistic potentials give this energy a zero of its own.
  R²SCAN+U gives a shell that isn't half full too little orbital moment, in an f shell by several times, so its orbital and total
  moments here are unreliable
Magnetization: |M| = 11.9852 μB,  M = (+3.0567, +5.1252, -10.3940) μB
E sigma→0 (E₀):  -87204.722964 eV
--- Hubbard shell moments (per corrected site; Tr N in electrons; μ in μ_B) ---
  shell 0 (V): Tr N=2.7256  μ_S=(+0.0059, +0.0098, -0.0200)  μ_L=(+0.0004, +0.0006, -0.0003)  μ=(+0.0063, +0.0104, -0.0203)
  shell 1 (V): Tr N=2.7257  μ_S=(+0.0059, +0.0098, -0.0200)  μ_L=(+0.0004, +0.0006, -0.0003)  μ=(+0.0063, +0.0104, -0.0203)
  shell 2 (V): Tr N=2.7400  μ_S=(+0.0027, +0.0045, -0.0092)  μ_L=(-0.0001, -0.0001, +0.0001)  μ=(+0.0026, +0.0045, -0.0091)
  shell 3 (V): Tr N=2.7399  μ_S=(+0.0027, +0.0045, -0.0092)  μ_L=(-0.0001, -0.0001, +0.0001)  μ=(+0.0026, +0.0045, -0.0091)
  shell 4 (V): Tr N=2.7623  μ_S=(+0.2773, +0.4645, -0.9419)  μ_L=(-0.0035, -0.0083, +0.0190)  μ=(+0.2738, +0.4561, -0.9229)
  (the other shells' lines are left out)



Our DFT code, high-frequency dielectric tensor by linear response in HSE06, polymorph F1, and the hybrid's share of exact exchange
  2.599   -0.022    0.012
 -0.022    2.583    0.051
  0.012    0.051    2.464
3 / trace = 3 / 7.645 = 0.392
Our DFT code warned that the k-mesh looks too coarse for this response.

On the structure relaxed in r2SCAN+EpsX+D4, polymorph F1 (54 atoms, P-1, 14.508 Å³ an atom). The gaps are between the points of a coarse k-mesh, and so are upper limits
method and order              E (eV)        gap (eV)  net moment (μB)  moments (μB)
r2SCAN+EpsX+D4, lowest order  -87227.73736  4.187     12.0             V +0.01,+0.01,+0.00,+0.00,+0.77,+0.76 Mn +3.27,+3.29 Pd +0.00,+1.54,+0.00,-0.00
HSE06+D4, lowest order        -87123.4477   1.837     12.0             V +0.01,+0.01,+0.01,+0.01,+0.75,+0.74 Mn +3.21,+3.22 Pd +0.00,+1.46,+0.00,+0.00

The lowest order's own cell after that relaxation, and its moments over 0.3 μB, polymorph F1
a =   7.2077   0.0256  -0.0342  (Å; length 7.208)
b =  -0.7870   7.2001   0.0310  (Å; length 7.243)
c =  -0.7638  -0.0504  15.0941  (Å; length 15.113)
element  fractional position   moment (μB)
V        0.5004 0.5003 0.9999  +0.77
V        0.5004 0.5002 0.5000  +0.76
Mn       0.5004 0.0003 0.9999  +3.27
Mn       0.0004 0.5003 0.9999  +3.29
Pd       0.0004 0.0003 0.9999  +1.54

Starting structure, polymorph S272, as r²SCAN+rVV10 relaxed it
atoms  volume (Å³ an atom)
27     13.649

Our DFT code, linear response in r²SCAN+U, polymorph S272, in a first state, with U in = Mn 4.0 eV, Pd 4.0 eV, V 4.0 eV, cell repeated 2×1×1
Crystal: 54 atoms, lattice volume = 737.021 Å³
V (atom 21 and its equivalents): n₀ = 2.8157, χ₀ = -0.3044 eV⁻¹, χ = -0.1180 eV⁻¹, U = 5.190 eV
V (atom 22 and its equivalents): n₀ = 2.7951, χ₀ = -0.5067 eV⁻¹, χ = -0.1240 eV⁻¹, U = 6.067 eV
V (atom 23 and its equivalents): n₀ = 2.8148, χ₀ = -0.4606 eV⁻¹, χ = -0.1250 eV⁻¹, U = 5.829 eV
Mn (atom 24 and its equivalents): n₀ = 4.8198, χ₀ = -0.1454 eV⁻¹, χ = -0.0827 eV⁻¹, U = 5.210 eV
Pd (atom 25 and its equivalents): n₀ = 8.5128, χ₀ = -0.1280 eV⁻¹, χ = -0.0900 eV⁻¹, U = 3.282 eV
Pd (atom 26 and its equivalents): n₀ = 8.5009, χ₀ = -0.1537 eV⁻¹, χ = -0.0981 eV⁻¹, U = 3.596 eV

Our DFT code, linear response in r²SCAN+U, polymorph S272, in the lowest state of the search below, with U in = Mn 5.21 eV, Pd 3.44 eV, V 5.7 eV, cell repeated 2×1×1
Crystal: 54 atoms, lattice volume = 737.021 Å³
V (atom 21 and its equivalents): n₀ = 2.7547, χ₀ = -0.2894 eV⁻¹, χ = -0.1157 eV⁻¹, U = 5.185 eV
V (atom 22 and its equivalents): n₀ = 2.7415, χ₀ = -0.5095 eV⁻¹, χ = -0.1236 eV⁻¹, U = 6.099 eV
V (atom 23 and its equivalents): n₀ = 2.7619, χ₀ = -0.4523 eV⁻¹, χ = -0.1246 eV⁻¹, U = 5.815 eV
Mn (atom 24 and its equivalents): n₀ = 4.7945, χ₀ = -0.1371 eV⁻¹, χ = -0.0799 eV⁻¹, U = 5.219 eV
Pd (atom 25 and its equivalents): n₀ = 8.5150, χ₀ = -0.1343 eV⁻¹, χ = -0.0926 eV⁻¹, U = 3.330 eV
Pd (atom 26 and its equivalents): n₀ = 8.5021, χ₀ = -0.1636 eV⁻¹, χ = -0.1013 eV⁻¹, U = 3.649 eV

U by element, polymorph S272. The U used comes from the state before the last search, as the mean over that element's sites, and the last column is how far it moves when recalculated in that search's lowest state
element  U used (eV)  from             change (eV)
Mn       5.21         linear response  0.01
Pd       3.44         linear response  0.05
V        5.7          linear response  0.0

Occupation-matrix control in r²SCAN+U, polymorph S272, V with 1 electrons on one of the cell's three V ions, over which the whole cell's energy is shared, while the others start as they last ended: 5 of 5 starts converged (the shell has 5 high-spin fillings), and the lowest 5 are listed
start            above lowest (eV an ion)  gap (eV)  moments (μB)
↑ xy, ↓ none     0.0000                    1.03      V |m| 0.00 to 0.78 Mn +3.22 Pd -0.00,-0.00
↑ z2, ↓ none     0.0000                    1.03      V |m| 0.00 to 0.78 Mn +3.22 Pd -0.00,-0.00
↑ xz, ↓ none     0.3938                    1.00      V |m| 0.00 to 0.77 Mn +3.22 Pd -0.00,-0.00
↑ yz, ↓ none     0.4003                    1.02      V |m| 0.00 to 0.77 Mn +3.22 Pd -0.00,-0.00
↑ x2-y2, ↓ none  2.2846                    0.28      V |m| 0.00 to 0.76 Mn +3.25 Pd -0.00,-0.00

Occupation-matrix control in r²SCAN+U, polymorph S272, V with 0 electrons on two of the cell's three V ions, over which the whole cell's energy is shared, while the others start as they last ended: 1 of 1 starts converged (the shell has 1 high-spin filling), and the lowest 1 are listed
start           above lowest (eV an ion)  gap (eV)  moments (μB)
↑ none, ↓ none  0.0000                    1.03      V |m| 0.00 to 0.78 Mn +3.22 Pd -0.00,-0.00

Occupation-matrix control in r²SCAN+U, polymorph S272, Mn with 4 electrons: 9 of 9 starts converged (the shell has 5 high-spin fillings), and the lowest 9 are listed
start                     above lowest (eV an ion)  gap (eV)  moments (μB)
↑ xz yz x2-y2 xy, ↓ none  0.0000                    1.03      V |m| 0.00 to 0.78 Mn +3.22 Pd -0.00,-0.00
↑ z2 xz yz xy, ↓ none     0.0000                    1.03      V |m| 0.00 to 0.78 Mn +3.22 Pd -0.00,-0.00
↑ z2 yz x2-y2 xy, ↓ none  0.0000                    1.03      V |m| 0.00 to 0.78 Mn +3.22 Pd -0.00,-0.00
↑ z2 xz yz x2-y2, ↓ none  0.0000                    1.03      V |m| 0.00 to 0.78 Mn +3.22 Pd -0.00,-0.00
↑ z2 xz x2-y2 xy, ↓ none  0.0000                    1.03      V |m| 0.00 to 0.78 Mn +3.22 Pd -0.00,-0.00
↑ xz yz xy, ↓ xy          1.4998                    1.02      V |m| 0.00 to 0.76 Mn +1.58 Pd -0.00,-0.00
↑ xz yz xy, ↓ yz          2.0135                    1.02      V |m| 0.00 to 0.77 Mn +1.61 Pd +0.00,+0.00
↑ yz xy, ↓ yz xy          3.6610                    1.06      V |m| 0.00 to 0.76 Mn +0.00 Pd -0.00,-0.00
↑ xz yz, ↓ xz yz          5.0676                    0.57      V |m| 0.00 to 0.77 Mn +0.01 Pd -0.00,-0.00

Occupation-matrix control in r²SCAN+U, polymorph S272, Pd with 8 electrons: 12 of 12 starts converged (the shell has 10 high-spin fillings), and the lowest 10 are listed
start                               above lowest (eV an ion)  gap (eV)  moments (μB)
↑ z2 xz yz x2-y2 xy, ↓ xz x2-y2 xy  0.0000                    1.03      V |m| 0.00 to 0.78 Mn +3.22 Pd -0.00,-0.00
↑ z2 xz yz x2-y2 xy, ↓ z2 x2-y2 xy  0.0000                    1.03      V |m| 0.00 to 0.78 Mn +3.22 Pd -0.00,-0.00
↑ z2 xz yz xy, ↓ z2 xz yz xy        0.0000                    1.03      V |m| 0.00 to 0.78 Mn +3.22 Pd -0.00,-0.00
↑ xz yz x2-y2 xy, ↓ xz yz x2-y2 xy  0.0000                    1.01      V |m| 0.00 to 0.78 Mn +3.22 Pd -0.00,-0.00
↑ z2 xz yz x2-y2 xy, ↓ yz x2-y2 xy  0.3540                    0.00      V |m| 0.00 to 0.78 Mn +3.21 Pd +1.14,+0.05
↑ z2 xz yz x2-y2 xy, ↓ z2 yz x2-y2  0.3540                    0.00      V |m| 0.00 to 0.78 Mn +3.21 Pd +1.14,+0.05
↑ z2 xz yz x2-y2 xy, ↓ xz yz xy     0.5824                    0.03      V |m| 0.01 to 0.78 Mn +3.21 Pd +1.18,+1.18
↑ z2 xz yz x2-y2 xy, ↓ z2 xz yz     0.5824                    0.03      V |m| 0.01 to 0.78 Mn +3.21 Pd +1.18,+1.18
↑ z2 xz yz x2-y2 xy, ↓ xz yz x2-y2  0.5824                    0.03      V |m| 0.01 to 0.78 Mn +3.21 Pd +1.18,+1.18
↑ z2 xz yz x2-y2 xy, ↓ z2 xz xy     0.9724                    0.02      F |m| 0.00 to 0.12 V |m| 0.00 to 0.78 Mn +3.21 Pd +1.23,+1.24

U-ramping in r²SCAN+U, polymorph S272
share of U  E (eV)        gap (eV)
0           -43640.07372  0.228
0.1         -43638.00963  0.414
0.2         -43635.96668  0.456
0.4         -43631.93807  0.503
0.6         -43627.98053  0.662
0.8         -43624.0918   0.836
1           -43620.27042  1.022

The routes to the ground state at that U, polymorph S272. Each is named for its start, which the run is free to leave. The fillings tried have the nominal charge's count of electrons, or one within an electron of it. Where none of them beat the state that the search began with, an element's lowest filling is that state's
route                          E (eV)        gap (eV)  moments (μB)
lowest of all                  -43620.27106  1.041     V -0.74,+0.00,+0.00 Mn +3.21 Pd -0.00,-0.00
each element's lowest filling  -43620.27044  1.03      V +0.78,+0.01,+0.00 Mn +3.22 Pd -0.00,-0.00
Our code's search              -43620.27106  1.041     V -0.74,+0.00,+0.00 Mn +3.21 Pd -0.00,-0.00
U-ramping                      -43620.27042  1.022     V +0.78,+0.01,+0.00 Mn +3.22 Pd -0.00,-0.00

Unlike fillings after relaxation of the cell and atoms in r²SCAN+U+D4, polymorph S272. The spin orders are calculated on filling 2
state      atoms  volume (Å³ an atom)  space group  E (eV)        gap (eV)  moments (μB)
filling 1  27     14.312               P1           -43621.63888  1.199     V +0.79,+0.00,+0.00 Mn +3.26 Pd -0.00,-0.00
filling 2  27     13.729               P1           -43623.07943  1.429     V +0.80,-0.78,+0.03 Mn +3.34 Pd +1.45,+0.72

The same in HSE06+D4, polymorph S272
state      E (eV)        gap (eV)  moments (μB)
filling 2  -43561.44573  1.86      V +0.76,-0.73,+0.02 Mn +3.27 Pd +1.45,+0.66
filling 1  -43561.3884   1.172     V +0.76,+0.00,+0.00 Mn +3.18 Pd -0.00,+0.00

The primitive cell to which the supercells and wavevectors below refer, and its spins, polymorph S272
a =   5.1369  -0.0151   0.2853  (Å; length 5.145)
b =   0.0360   5.3659   0.0391  (Å; length 5.366)
c =   2.1468   2.6367  13.5852  (Å; length 14.004)
element  fractional position   moment (μB)
V        0.1697 0.5331 0.4864  +0.80
V        0.5849 0.4366 0.2457  -0.78
Mn       0.6765 0.0393 0.4824  +3.34
Pd       0.5193 0.8724 0.9993  +1.45
Pd       0.0164 0.3706 0.0043  +0.72

Collinear spin orders in r²SCAN+U, polymorph S272: the lowest 14 of 56, each against parallel spins in its own supercell (rows of the matrix on the primitive cell)
supercell    spins       above parallel (meV a primitive cell)  gap (eV)
100/010/002  uuuddddduu  -24.555                                1.32
100/010/001  uuudd       -23.761                                1.31
100/010/001  uduuu       -23.334                                1.33
101/011/002  uuudduuddd  -22.622                                1.32
101/010/002  uuudduuddd  -22.463                                1.39
100/011/002  uuudduuddd  -22.428                                1.40
100/010/001  uuddd       -21.818                                1.30
100/010/001  udduu       -20.411                                1.29
101/010/002  uuudddduuu  -19.236                                1.41
101/010/002  uuddddduuu  -19.235                                1.52
101/010/002  udduuduudd  -17.861                                1.50
101/011/002  uududddudu  -15.601                                1.39
101/011/002  uuddddduuu  -15.418                                1.40
100/011/002  uuuudddudu  -14.269                                1.43

The order that is called the lowest from here on, polymorph S272
uuuddddduu in 100/010/002

Heisenberg fit, E = −Σ J s·s′ over pairs of unit spins within 7.0 Å, polymorph S272: 56 orders, rms energy 12.734 meV, rms miss of an order that is left out 3.214 meV
pair   distance (Å)  pairs a cell  J (meV)         error (meV)
Mn–Mn  5.14–5.14     1             -0.167          0.517
Mn–Mn  5.37–5.37     1             -0.250          0.462
Mn–Pd  6.45–6.45     1             not determined
Mn–Pd  6.99–6.99     1             not determined
Mn–V   3.69–3.76     5             0.504           0.155
Mn–V   5.15–5.15     1             -0.073          0.445
Mn–V   5.32–5.32     1             0.184           0.428
Mn–V   6.40–6.40     1             not determined
Pd–Pd  3.71–3.73     4             1.087           0.155
Pd–Pd  5.14–5.14     2             0.450           0.315
Pd–Pd  5.37–5.37     2             0.394           0.321
Pd–V   3.72–3.72     1             -10.428         0.463
Pd–V   3.85–3.85     1             -2.304          0.464
Pd–V   4.97–4.97     1             0.259           0.427
Pd–V   5.08–5.08     1             0.143           0.421
Pd–V   5.53–5.53     1             -0.026          0.371
Pd–V   5.64–5.64     1             -0.099          0.354
Pd–V   6.43–6.51     2             not determined
Pd–V   6.57–6.57     1             not determined
V–V    3.73–3.73     1             0.833           0.445
V–V    5.06–5.14     3             -0.155          0.263
V–V    5.37–5.37     2             0.082           0.316
V–V    5.49–5.49     1             0.276           0.365
V–V    6.45–6.45     1             not determined




Classical Monte Carlo on the fitted couplings, without anisotropy, polymorph S272. Those that aren't determined keep the damped fit's own values. The order parameter m is the root of the spins' share in their strongest wavevector, and the other columns are the largest cell's. χ is from the net moment's mean square with nothing subtracted, so in a cell with a net moment it grows with the cell
T (K)  m, 360 spins  m, 1280 spins  m, 2880 spins  C (k_B a spin)  χ (μB/T a spin)  net moment / saturation  wavevector
2.15   0.885         0.888          0.899          0.85            0.453            0.025                    0 0 0.5
2.86   0.813         0.794          0.870          1.15            0.316            0.024                    0 0 0.5
3.79   0.728         0.784          0.816          1.12            0.673            0.043                    0 0 0.5
5      0.698         0.701          0.741          1.19            0.334            0.033                    0 0 0.5
6.22   0.687         0.669          0.649          1.15            0.261            0.033                    0 0 0.5
8.26   0.615         0.578          0.556          1.14            0.101            0.023                    0 0 0.5
10.2   0.558         0.442          0.495          0.93            0.0708           0.022                    0 0 0.25
13.6   0.477         0.386          0.337          0.91            0.0815           0.027                    0 0 0.25
18     0.327         0.255          0.183          0.74            0.0542           0.025                    0 0 0.25
22.2   0.263         0.175          0.126          0.66            0.0363           0.023                    0 0 0.25
29.5   0.232         0.139          0.098          0.43            0.0247           0.022                    0 0 0.25

Peaks in that Monte Carlo, polymorph S272
spins  peak of m's variance (K)  maximum of smoothed C (K)  its height (k_B a spin)
360    6.25                      4.69                       1.17
1280   5.68                      6.68                       1.17
2880   6.89                      5.8                        1.19
peak of m's variance for 8 sets of couplings drawn from the fit's errors, each cooled through half as many temperatures, 360 spins (K): 11.24, 9.15, 16.33, 14.75, 6.51, 5.51, 9.2, 2.22
their standard deviation (K): 4.71
m at the lowest temperature (1.31 K), from the smallest cell to the largest: 0.920, 0.931, 0.924
the largest cell's strongest wavevector at the 26 temperatures below the peak: 0 0 0.5 at 26
its highest m there: 0.936
m stays large well above the peak of its variance, so that peak may lie below the temperature at which the order is lost

The lowest order after its own relaxation in r²SCAN+U+D4, polymorph S272. A supercell has its own k-mesh, so this energy doesn't compare with the primitive cell's
state         atoms  volume (Å³ an atom)  space group  E (eV)        gap (eV)  moments (μB)
lowest order  54     13.724               P1           -87246.16191  1.422     V +0.80,+0.78,+0.03,-0.80,-0.78,-0.03 Mn +3.34,-3.34 Pd -1.45,-0.72,+1.45,+0.72



Our DFT code, the lowest of the runs with spin–orbit coupling, polymorph S272. Fully relativistic potentials give this energy a zero of its own.
  R²SCAN+U gives a shell that isn't half full too little orbital moment, in an f shell by several times, so its orbital and total
  moments here are unreliable
Magnetization: |M| = 0.0000 μB,  M = (+0.0000, +0.0000, -0.0000) μB
E sigma→0 (E₀):  -87205.297717 eV
--- Hubbard shell moments (per corrected site; Tr N in electrons; μ in μ_B) ---
  shell 0 (V): Tr N=2.7336  μ_S=(-0.1393, -1.0454, -0.1573)  μ_L=(+0.0032, +0.0222, +0.0016)  μ=(-0.1362, -1.0232, -0.1557)
  shell 1 (V): Tr N=2.7790  μ_S=(-0.1358, -1.0233, -0.1541)  μ_L=(+0.0043, +0.0194, +0.0033)  μ=(-0.1315, -1.0039, -0.1508)
  shell 2 (V): Tr N=2.7347  μ_S=(-0.0062, -0.0442, -0.0066)  μ_L=(+0.0003, -0.0003, +0.0006)  μ=(-0.0059, -0.0445, -0.0060)
  shell 3 (Mn): Tr N=4.7395  μ_S=(-0.5076, -3.8129, -0.5736)  μ_L=(+0.0040, +0.0229, +0.0006)  μ=(-0.5036, -3.7900, -0.5730)
  shell 4 (Pd): Tr N=8.2464  μ_S=(+0.2065, +1.5379, +0.2324)  μ_L=(+0.0285, +0.2238, +0.0375)  μ=(+0.2350, +1.7617, +0.2699)
  (the other shells' lines are left out)



Our DFT code, high-frequency dielectric tensor by linear response in HSE06, polymorph S272, and the hybrid's share of exact exchange
  2.768   -0.009    0.001
 -0.009    2.718    0.017
  0.001    0.017    2.728
3 / trace = 3 / 8.214 = 0.365
Our DFT code warned that the k-mesh looks too coarse for this response.

On the structure relaxed in r2SCAN+EpsX+D4, polymorph S272 (54 atoms, P1, 13.517 Å³ an atom). The gaps are between the points of a coarse k-mesh, and so are upper limits
method and order                E (eV)        gap (eV)  net moment (μB)  moments (μB)
r2SCAN+EpsX+D4, lowest order    -87232.59827  4.447     0.0              V +0.76,+0.74,+0.01,-0.76,-0.74,-0.01 Mn +3.28,-3.28 Pd -1.52,-0.69,+1.52,+0.69
r2SCAN+EpsX+D4, parallel spins  -87232.55457  4.433     18.0             V +0.76,+0.76,+0.01,+0.76,+0.76,+0.01 Mn +3.28,+3.28 Pd +1.52,+0.69,+1.52,+0.69
HSE06+D4, lowest order          -87122.98734  2.096     0.0              V +0.74,+0.71,+0.02,-0.74,-0.71,-0.02 Mn +3.22,-3.22 Pd -1.44,-0.64,+1.44,+0.64
